# Phonons of FeBr3 in DFT: Ba5MgZnFeAgBr18

Calculated with VASP (r²SCAN+rVV10) and phonopy.

## The displacements

| Run | Atom | Displacement (Å) | Energy above the undisplaced cell (meV) | Restoring force over displacement (eV/Å²) | Electronic steps |
| --- | --- | --- | --- | --- | --- |
| 1 | Fe 1 | −0.0166 0.0032 0.0106 | 1.20 | 6.079 | 25 |
| 2 | Br 15 | −0.0166 0.0032 0.0106 | 0.51 | 2.010 | 26 |
| 3 | Br 15 | −0.0055 0.0160 −0.0106 | 1.17 | 5.845 | 26 |
| 4 | Br 15 | −0.0111 −0.0128 −0.0106 | 1.19 | 5.868 | 27 |
| 5 | Fe 1 | 0.0166 −0.0032 −0.0106 | 1.28 | 6.102 | 25 |
| 6 | Br 15 | 0.0166 −0.0032 −0.0106 | 0.34 | 1.983 | 23 |
| 7 | Br 15 | 0.0055 −0.0160 0.0106 | 1.15 | 5.529 | 24 |
| 8 | Br 15 | 0.0111 0.0128 0.0106 | 1.14 | 5.577 | 24 |

## The run that the report quotes

```
DAV:  19    -0.800170703246E+03    0.51698E-03   -0.38231E-04 20912   0.338E-01    0.591E-02
DAV:  20    -0.800170642992E+03    0.60254E-04   -0.28701E-04 20664   0.115E-01    0.432E-02
DAV:  21    -0.800170822496E+03   -0.17950E-03   -0.29404E-05 18216   0.685E-02    0.184E-02
DAV:  22    -0.800170896578E+03   -0.74082E-04   -0.50943E-06 10640   0.214E-02    0.130E-02
DAV:  23    -0.800170907427E+03   -0.10849E-04   -0.19684E-06  8768   0.215E-02    0.123E-02
DAV:  24    -0.800170909938E+03   -0.25112E-05   -0.12926E-06  8024   0.174E-02    0.152E-02
DAV:  25    -0.800170910177E+03   -0.23849E-06   -0.12652E-06  8048   0.119E-02
   1 F= -.80017091E+03 E0= -.80017091E+03  d E =-.232402E-17  mag=    70.0000
```

```
  FREE ENERGIE OF THE ION-ELECTRON SYSTEM (eV)
  ---------------------------------------------------
  free  energy   TOTEN  =      -800.17091018 eV

  energy  without entropy=     -800.17091018  energy(sigma->0) =     -800.17091018
 POSITION                                       TOTAL-FORCE (eV/Angst)
 -----------------------------------------------------------------------------------
     -6.39529      7.40065     -6.15406        -0.104981      0.017849      0.063579
     -9.61788     -1.85096      0.00317         0.008769     -0.004939      0.003635
     -6.41192     -3.70193     -6.14343        -0.002951      0.002881      0.003343
     -6.41192      3.70193      0.00317         0.001951      0.002928      0.005400
    -12.82385      3.70193      0.00317        -0.002974     -0.006720      0.005506
     -9.61789      1.85096     -6.14343         0.000290      0.004494      0.002596
    -16.02981      1.85096     -6.14343         0.010955      0.002218      0.000476
     -6.41192     -0.00000     -6.14976         0.000753      0.000787     -0.004442
    -12.82385     -0.00000     -6.14976         0.001611     -0.003658     -0.006791
    -12.82385      7.40385     -0.00317         0.022272     -0.027222      0.016200
     -9.61789      5.55289     -6.14976         0.009621      0.025924      0.017276
    -12.82385     -3.70193     -0.00317         0.002216      0.004646     -0.002112
     -3.20596      1.85096     -0.00317        -0.005628     -0.006460     -0.000518
     -9.61788      1.85096     -0.00317         0.002795     -0.001342     -0.003065
     -5.46957      9.25829     -4.68238         0.000931     -0.003364     -0.012238
     -8.67553      0.00348      1.46421         0.001841      0.001183     -0.005902
     -5.46957     -1.84749     -4.68238         0.002030     -0.000102     -0.006637
    -11.88149     -1.84749     -4.68238         0.001672      0.000245     -0.006034
    -11.88149      5.55636      1.46421         0.001019      0.003948     -0.007802
     -8.67553      3.70540     -4.68238         0.001518     -0.004102     -0.007460
    -15.08745      3.70540     -4.68238         0.001379     -0.000824     -0.006475
    -18.10698      1.73984     -4.68238        -0.005668      0.000372     -0.008286
     -8.48910      7.29273     -4.68238         0.030782     -0.011873     -0.046492
    -11.69506     -1.96209      1.46421        -0.002434      0.001759     -0.005563
     -8.48909     -3.81305     -4.68238        -0.000058      0.002298     -0.006643
     -8.48909      3.59080      1.46421        -0.001913      0.001644     -0.006061
     -5.28313      1.73984     -4.68238         0.000271      0.002384     -0.006597
    -11.69506      1.73984     -4.68238        -0.001360      0.001275     -0.006271
     -5.27711      5.66053     -4.68238         0.005209     -0.006429     -0.005040
    -11.68903      5.66053     -4.68238        -0.005926     -0.001570     -0.006730
     -5.27711     -5.44525     -4.68238        -0.000742     -0.001576     -0.007030
     -5.27711      1.95860      1.46421        -0.000916     -0.001141     -0.007433
    -11.68903      1.95860      1.46421        -0.002320     -0.000612     -0.005958
     -8.48307      0.10764     -4.68238        -0.000098     -0.002413     -0.006589
    -14.89499      0.10764     -4.68238        -0.003232     -0.001132     -0.006055
     -7.35428     -1.85444     -7.61081        -0.001752     -0.000128      0.006191
     -7.35428      5.54941     -1.46421        -0.001830      0.000218      0.006299
    -13.76620      5.54941     -1.46421        -0.002504      0.004915      0.005697
    -10.56024      3.69845     -7.61081        -0.002079     -0.003121      0.004931
    -13.76620     -5.55636     -1.46421        -0.002444     -0.000925      0.006065
     -4.14832     -0.00348     -1.46421         0.002974     -0.003371      0.009700
    -10.56024     -0.00348     -1.46421        -0.002295      0.001050      0.006571
    -10.74668      0.11112     -7.61081         0.000179     -0.002780      0.006482
    -10.74668      7.51497     -1.46421        -0.004995     -0.001707      0.006660
     -7.54071      5.66401     -7.61081         0.006586     -0.004938     -0.001235
    -10.74667     -3.59080     -1.46421        -0.001112     -0.002210      0.006795
     -1.12879      1.96209     -1.46421         0.002109     -0.001036      0.004977
     -7.54071      1.96209     -1.46421        -0.000017     -0.002004      0.006871
    -13.95264      1.96209     -1.46421         0.001971     -0.000585      0.006337
     -7.54674      1.74332     -7.61081         0.001830      0.001219      0.005995
    -13.95866      1.74332     -7.61081        -0.001401      0.001445      0.007794
    -13.95866      9.14717     -1.46421         0.039314      0.013706     -0.037812
     -7.54674     -1.95860     -1.46421        -0.003157      0.002658      0.004762
    -13.95866     -1.95860     -1.46421         0.001359      0.001420      0.006358
     -4.34078      3.59428     -1.46421         0.000807      0.002457      0.005896
    -10.75270      3.59428     -1.46421        -0.000223      0.002356      0.006878
 -----------------------------------------------------------------------------------
    total drift:                                0.000874      0.001359     -0.001435
```

## Frequencies at the wave vectors that the supercell holds, in THz

(0.286, 0.143, 0.429): 1.17 1.28 1.73 1.83 2.04 2.20 2.25 2.48 2.56 3.09 3.22 3.33 3.40 3.72 3.95 4.19 4.51 5.11 5.24 5.38 6.00 6.71 6.91 7.28

Further known sources of error: the phonons' missing dipole–dipole term.
